# A search under pressure: Cs5NaSb2O8

DFT here is VASP in r²SCAN+rVV10.

S1836 at 10 GPa, as DFT relaxed it:
P21/m; a 7.425, b 9.078, c 8.261, α 90.0, β 107.3, γ 90.0
Cs 4f 0.710 0.563 0.766
Cs 2e 0.976 0.250 0.919
Cs 2e 0.414 0.750 0.432
Cs 2e 0.485 0.250 0.948
Na 2e 0.829 0.750 0.399
Sb 4f 0.148 0.928 0.668
O 4f 0.943 0.414 0.596
O 4f 0.651 0.951 0.360
O 2e 0.678 0.250 0.290
O 4f 0.184 0.526 0.902
O 2e 0.027 0.250 0.329
Cs has 5 to 7 O at 2.58–3.30 Å; Na has 5 O at 2.18–2.24 Å; Sb has 6 O at 1.92–2.08 Å.

VASP's OSZICAR for S1836 at 10 GPa, and the stress from its OUTCAR, to which the script adds a correction for the finite basis (the Pulay stress):
       N       E                     dE             d eps       ncg     rms          rms(c)
DAV:   1    -0.514596201974E+03   -0.51460E+03   -0.85233E+00  8352   0.218E+01    0.563E+00
DAV:   2    -0.514560405757E+03    0.35796E-01   -0.89657E-01  9256   0.111E+01    0.379E+00
DAV:   3    -0.514571110496E+03   -0.10705E-01   -0.38241E-01  9336   0.610E+00    0.167E+00
DAV:   4    -0.514557823942E+03    0.13287E-01   -0.93530E-02  8872   0.320E+00    0.152E+00
DAV:   5    -0.514559717903E+03   -0.18940E-02   -0.63457E-03  9096   0.912E-01    0.993E-01
DAV:   6    -0.514558748087E+03    0.96982E-03   -0.15100E-02  8944   0.117E+00    0.272E-01
DAV:   7    -0.514558630036E+03    0.11805E-03   -0.22434E-03  8696   0.389E-01    0.139E-01
DAV:   8    -0.514558630588E+03   -0.55172E-06   -0.23713E-04  7832   0.856E-02    0.333E-02
DAV:   9    -0.514558625646E+03    0.49423E-05   -0.12166E-05  4064   0.840E-02
   1 F= -.51455863E+03 E0= -.51455863E+03  d E =-.252710E-27
  in kB      98.27979    98.65677    98.35085     0.00000     0.00000     0.04750
  external pressure =       98.43 kB  Pullay stress =        0.00 kB

P3 at 10 GPa, as DFT relaxed it:
P-1; a 7.501, b 8.026, c 9.479, α 91.8, β 98.5, γ 106.4
Cs 1e 0.500 0.500 0.000
Cs 1c 0.000 0.500 0.000
Cs 2i 0.878 0.350 0.627
Cs 2i 0.759 0.206 0.288
Cs 2i 0.122 0.128 0.877
Cs 2i 0.636 0.142 0.893
Na 1b 0.000 0.000 0.500
Na 1f 0.500 0.000 0.500
Sb 2i 0.387 0.383 0.616
Sb 2i 0.276 0.248 0.282
O 2i 0.364 0.511 0.258
O 2i 0.375 0.151 0.665
O 2i 0.241 0.447 0.744
O 2i 0.167 0.311 0.456
O 2i 0.526 0.355 0.447
O 2i 0.052 0.233 0.150
O 2i 0.415 0.196 0.139
O 2i 0.775 0.988 0.656
Cs has 2 to 6 O at 2.63–3.14 Å; Na has 4 O at 2.38–2.53 Å; Sb has 6 O at 1.90–2.20 Å.

VASP's OSZICAR for P3 at 10 GPa, and the stress from its OUTCAR, to which the script adds a correction for the finite basis (the Pulay stress):
       N       E                     dE             d eps       ncg     rms          rms(c)
DAV:   1    -0.514465397218E+03   -0.51447E+03   -0.89204E+00  8520   0.219E+01    0.579E+00
DAV:   2    -0.514402432780E+03    0.62964E-01   -0.83470E-01  9240   0.126E+01    0.433E+00
DAV:   3    -0.514409880827E+03   -0.74480E-02   -0.42484E-01  9296   0.680E+00    0.179E+00
DAV:   4    -0.514398374462E+03    0.11506E-01   -0.88220E-02  9032   0.290E+00    0.176E+00
DAV:   5    -0.514401230612E+03   -0.28561E-02   -0.66837E-03  9376   0.104E+00    0.130E+00
DAV:   6    -0.514396551837E+03    0.46788E-02   -0.21309E-02  9136   0.170E+00    0.331E-01
DAV:   7    -0.514396912335E+03   -0.36050E-03   -0.35796E-03  8360   0.231E-01    0.162E-01
DAV:   8    -0.514396916261E+03   -0.39261E-05   -0.33845E-04  7880   0.169E-01    0.143E-01
DAV:   9    -0.514396899689E+03    0.16572E-04   -0.52230E-05  4992   0.105E-01    0.363E-02
DAV:  10    -0.514396903813E+03   -0.41241E-05   -0.49782E-05  5064   0.591E-02
   1 F= -.51439690E+03 E0= -.51439690E+03  d E =-.494748E-15
  in kB      97.56117    97.71687    97.92742     0.11065     0.19611    -0.21012
  external pressure =       97.74 kB  Pullay stress =        0.00 kB

P4 at 10 GPa, as DFT relaxed it:
P-1; a 5.676, b 8.515, c 11.146, α 93.8, β 94.4, γ 95.5
Cs 2i 0.250 0.559 0.939
Cs 2i 0.010 0.863 0.125
Cs 2i 0.506 0.242 0.737
Cs 1d 0.500 0.000 0.000
Cs 2i 0.018 0.363 0.618
Cs 1h 0.500 0.500 0.500
Na 2i 0.751 0.948 0.552
Sb 2i 0.248 0.283 0.218
Sb 2i 0.250 0.832 0.672
O 2i 0.864 0.964 0.354
O 2i 0.300 0.261 0.050
O 2i 0.594 0.921 0.746
O 2i 0.093 0.831 0.831
O 2i 0.809 0.500 0.796
O 2i 0.359 0.814 0.511
O 2i 0.595 0.363 0.283
O 2i 0.090 0.283 0.377
Cs has 4 or 6 O at 2.63–3.13 Å; Na has 6 O at 2.32–2.41 Å; Sb has 6 O at 1.92–2.11 Å.

VASP's OSZICAR for P4 at 10 GPa, and the stress from its OUTCAR, to which the script adds a correction for the finite basis (the Pulay stress):
       N       E                     dE             d eps       ncg     rms          rms(c)
DAV:   1    -0.513694373589E+03   -0.51369E+03   -0.90655E+00  8456   0.217E+01    0.589E+00
DAV:   2    -0.513628030407E+03    0.66343E-01   -0.92174E-01  9240   0.126E+01    0.404E+00
DAV:   3    -0.513644872136E+03   -0.16842E-01   -0.48582E-01  9288   0.695E+00    0.160E+00
DAV:   4    -0.513624647689E+03    0.20224E-01   -0.11941E-01  8976   0.368E+00    0.145E+00
DAV:   5    -0.513630522723E+03   -0.58750E-02   -0.93581E-03  9072   0.156E+00    0.104E+00
DAV:   6    -0.513624592390E+03    0.59303E-02   -0.31601E-02  9120   0.215E+00    0.225E-01
DAV:   7    -0.513625005889E+03   -0.41350E-03   -0.50451E-03  8600   0.317E-01    0.182E-01
DAV:   8    -0.513625030068E+03   -0.24178E-04   -0.38021E-04  8248   0.144E-01    0.146E-01
DAV:   9    -0.513624947339E+03    0.82729E-04   -0.13101E-04  5416   0.154E-01    0.108E-01
DAV:  10    -0.513624931317E+03    0.16022E-04   -0.21612E-04  6240   0.115E-01    0.586E-02
DAV:  11    -0.513624933225E+03   -0.19084E-05   -0.74866E-05  5104   0.567E-02
   1 F= -.51362493E+03 E0= -.51362493E+03  d E =-.107329E-32
  in kB      98.25026    97.46598    97.68264    -0.15743     0.09587    -0.07969
  external pressure =       97.80 kB  Pullay stress =        0.00 kB

Cs3SbO4 at 10 GPa, as DFT relaxed it:
P-1; a 6.497, b 6.799, c 7.523, α 105.5, β 93.9, γ 106.3
Cs 2i 0.685 0.783 0.181
Cs 2i 0.836 0.229 0.572
Cs 2i 0.824 0.262 0.053
Sb 2i 0.647 0.692 0.673
O 2i 0.294 0.461 0.164
O 2i 0.073 0.105 0.285
O 2i 0.492 0.096 0.254
O 2i 0.332 0.471 0.580
Cs has 5 or 7 O at 2.71–3.30 Å; Sb has 5 O at 1.89–2.11 Å.

VASP's OSZICAR for Cs3SbO4 at 10 GPa, and the stress from its OUTCAR, to which the script adds a correction for the finite basis (the Pulay stress):
       N       E                     dE             d eps       ncg     rms          rms(c)
DAV:   1    -0.281272953481E+03   -0.28127E+03   -0.82713E+00  8488   0.313E+01    0.783E+00
DAV:   2    -0.280815483867E+03    0.45747E+00   -0.21236E+00  8544   0.280E+01    0.400E+00
DAV:   3    -0.280830657767E+03   -0.15174E-01   -0.41346E-01  8330   0.357E+00    0.165E+00
DAV:   4    -0.280826677812E+03    0.39800E-02   -0.46768E-02  8738   0.306E+00    0.102E+00
DAV:   5    -0.280826948663E+03   -0.27085E-03   -0.45979E-03  8258   0.866E-01    0.360E-01
DAV:   6    -0.280827095184E+03   -0.14652E-03   -0.79036E-04  8122   0.240E-01    0.133E-01
DAV:   7    -0.280827126738E+03   -0.31553E-04   -0.18068E-04  7976   0.132E-01    0.277E-02
DAV:   8    -0.280827125915E+03    0.82251E-06   -0.30354E-05  6345   0.574E-02
   1 F= -.28082713E+03 E0= -.28082713E+03  d E =-.381117E-18
  in kB      98.63616    98.60350    98.66265    -0.00352     0.07194    -0.03511
  external pressure =       98.63 kB  Pullay stress =        0.00 kB

Na3SbO4 at 10 GPa, as DFT relaxed it:
C2/c; a 6.242, b 12.462, c 5.253, α 90.0, β 122.7, γ 90.0
Na 4e 0.000 0.684 0.250
Na 4e 0.000 0.564 0.750
Na 4e 0.500 0.705 0.250
Sb 4e 0.500 0.569 0.750
O 8f 0.205 0.948 0.707
O 8f 0.727 0.673 0.752
Na has 6 O at 2.19–2.42 Å; Sb has 6 O at 1.92–2.06 Å.

VASP's OSZICAR for Na3SbO4 at 10 GPa, and the stress from its OUTCAR, to which the script adds a correction for the finite basis (the Pulay stress):
       N       E                     dE             d eps       ncg     rms          rms(c)
DAV:   1    -0.146449920868E+03   -0.14645E+03   -0.27153E+00 14992   0.352E+01    0.404E+00
DAV:   2    -0.146179649198E+03    0.27027E+00   -0.77101E-01 16128   0.248E+01    0.869E-01
DAV:   3    -0.146181508781E+03   -0.18596E-02   -0.13303E-01 15952   0.413E+00    0.103E+00
DAV:   4    -0.146181790766E+03   -0.28199E-03   -0.54704E-03 15200   0.536E-01    0.112E+00
DAV:   5    -0.146181885803E+03   -0.95037E-04   -0.26285E-04 15912   0.222E-01    0.104E+00
DAV:   6    -0.146181305170E+03    0.58063E-03   -0.86535E-03 15072   0.146E+00    0.149E+00
DAV:   7    -0.146180738502E+03    0.56667E-03   -0.14612E-03 14872   0.548E-01    0.723E-01
DAV:   8    -0.146180663513E+03    0.74989E-04   -0.35860E-04 15168   0.171E-01    0.384E-01
DAV:   9    -0.146180626876E+03    0.36637E-04   -0.37778E-05 13280   0.100E-01    0.172E-01
DAV:  10    -0.146180593235E+03    0.33640E-04   -0.11385E-04 13896   0.156E-01    0.603E-02
DAV:  11    -0.146180585209E+03    0.80263E-05   -0.12014E-05  8304   0.595E-02    0.940E-03
DAV:  12    -0.146180580674E+03    0.45350E-05   -0.34023E-06  5864   0.513E-02
   1 F= -.14618058E+03 E0= -.14618058E+03  d E =-.180335E-27
  in kB      97.93313    97.63220    97.93516    -0.00000    -0.00000    -0.24325
  external pressure =       97.83 kB  Pullay stress =        0.00 kB
